# Thermal expansion and heat capacity: KSe5Br3N4O3, polymorph S2

The nominal charges in KSe5Br3N4O3 are K +1, Se +4, Br -1, N -3 and O -2.

The phonons here are calculated in the learned interatomic potential that was used for the structure search.

## Polymorph S2

The structure (P1, 64 atoms) was taken from DFT and relaxed again in the learned potential, since phonons need a structure at rest in the forces that are used. Its volume went from 25.533 to 25.740 Å³ per atom, a change of 0.8%, and the furthest that an atom moved within the cell was 0.346 Å. The conventional cell is then a = 10.084, b = 13.689 and c = 13.926 Å, with α = 119.2°, β = 96.4° and γ = 94.7°.

The force constants come from moving each of the 64 atoms of the primitive cell by ±0.02 Å along three axes, in a supercell of 1536 atoms whose shortest repeat is 36.2 Å. On a mesh of 8×6×6 wave vectors, which avoids Γ, the frequencies reach 70.99 THz and average 8.02 THz. As interpolated, the lowest is imaginary, at 0.17i THz, and the 0.07% of the modes that are imaginary or under 0.1 THz are left out of every sum.

The softest interpolated modes were calculated again in supercells that hold their wave vectors, which are given in the conventional cell's reciprocal axes.

| q | Atoms in the supercell | Lowest mode as interpolated (THz) | Calculated directly (THz) |
| --- | --- | --- | --- |
| (1/2, 1/2, 0) | 128 | 0.21i | 0.11i |

The harmonic modes give the following.

| T (K) | Heat capacity at a fixed cell (J/(K mol of atoms)) | Vibrational entropy (J/(K mol of atoms)) |
| --- | --- | --- |
| 50 | 11.37 | 9.53 |
| 100 | 16.63 | 19.30 |
| 150 | 19.01 | 26.55 |
| 200 | 20.32 | 32.21 |
| 250 | 21.15 | 36.84 |
| 300 | 21.73 | 40.75 |
| 350 | 22.15 | 44.14 |
| 400 | 22.48 | 47.12 |
| 450 | 22.73 | 49.78 |
| 500 | 22.94 | 52.19 |
| 600 | 23.27 | 56.40 |
| 700 | 23.52 | 60.01 |
| 800 | 23.73 | 63.16 |
| 900 | 23.89 | 65.97 |
| 1000 | 24.03 | 68.49 |

As a test, six supercells were drawn from the harmonic phonons' own distribution of displacements, with zero-point motion. This is the rms force that the harmonic constants miss in them, as a share of the whole, at the first of 100, 300 and 600 K where it passes 40%. The test's supercell is smaller than the phonons', and has harmonic constants of its own. A large share need not shift an element's mean frequency much.

| T (K) | All atoms of S2 | N | O | K | Se | Br |
| --- | --- | --- | --- | --- | --- | --- |
| 100 | 98% | 101% | 24% | 35% | 23% | 27% |

Polymorph S2's thermal expansion couldn't be calculated. To first order, warming to 300 K would strain it by 3.4% in the mean and 12.7% along one direction, and that theory is used only up to 1.7% and 3%. On the 8×6×6 mesh that gives the expansion, which can miss softer modes between its points, its lowest interpolated branch reaches 0.17i THz, and so soft a branch can make the strains from warming far too large. For these phonons DFT's structure of S2 was relaxed afresh in the learned potential, which changed it by 0.8% in volume and up to 0.35 Å in an atom's place. The phonons are those of the result, which can differ from the search's structure too. With the force constants interpolated between the supercell's own wave vectors, S2 has imaginary modes down to 0.21i THz, which are left out of any sum that meets them. At q = (1/2, 1/2, 0) in the conventional cell's reciprocal axes, interpolation gives 0.21i THz, and a supercell that holds that wave vector gives 0.11i THz. So the potential has a weak instability there, and values that hang on the lowest modes are unsure. In S2 98% of the rms force at 100 K isn't harmonic, so its values at that temperature and above are rough. No separate long-range electric term is added to the phonons, so the splitting of longitudinal from transverse optical modes is missing at Γ and rough near it. Values above room temperature assume that the phase survives.
